# A swap for F1-1: AlCrGaAgBr8O

Its self-consistent runs, the preliminary ones and those for corrections included. Energies and band edges depend on the cutoff and k-points, and different programs and functionals share no zero. A gap that is reported also takes in k-points off these meshes
| Program | Functional | Cutoff (eV) | Cell | Å³/atom | k-points | Energy (eV) | Band edges on its mesh (eV) | Pressure (GPa) | Largest force (eV/Å) |
| --- | --- | --- | --- | --- | --- | --- | --- | --- | --- |
| Our DFT code | r2scan+rvv10 (spin) | 500 | Ag2Ga2Al2Cr2O2Br16 | 29.402 | 10 | −76451.43967 | 2.2044 4.0444 | −0.069 | 0.0593 |
| Our DFT code | r2scan+rvv10 (spin) | 500 | Ag2Ga2Al2Cr2O2Br16 | 29.314 | 10 | −76451.44155 | 2.2410 4.0763 | −0.000 | 0.0013 |
| Our DFT code | r2scan+rvv10 (spin) | 500 | Ag2Ga2Al2Cr2O2Br16 | 29.314 | 31 | −76451.44184 | 2.2410 4.0843 | −0.001 | 0.0013 |
| Our DFT code | r2scan+rvv10 (spin) | 500 | Ag6Al6Ga6Cr6O6Br48 | 29.314 | 3 | −229354.30981 | 2.2365 4.0846 | −0.002 | 0.0119 |
| Our DFT code | r2scan+rvv10 (spin) | 500 | Al6Ag6Ga6Cr6O6Br48 | 29.314 | 3 | −229353.15525 | 2.6735 3.9650 | 0.082 | 0.0228 |
| Our DFT code | r2scan+rvv10 (spin) | 500 | Al6Ag6Ga6Cr6O6Br48 | 29.314 | 3 | −229353.15525 | 2.6735 3.9651 | 0.082 | 0.0228 |
| Our DFT code | r2scan+rvv10 (spin) | 500 | Cr6Ag6Ga6Al6O6Br48 | 29.314 | 3 | −229353.10044 | 2.5202 3.6135 | −0.153 | 0.0137 |
| Our DFT code | r2scan+rvv10 (spin) | 500 | Cr6Ag6Ga6Al6O6Br48 | 29.314 | 3 | −229353.10032 | 2.5182 3.6169 | −0.154 | 0.0137 |
| Our DFT code | r2scan+rvv10 (spin) | 500 | Cr6Ag6Ga6Al6O6Br48 | 29.314 | 3 | −229353.10044 | 2.5202 3.6136 | −0.153 | 0.0137 |
| Our DFT code | r2scan+rvv10 (spin) | 500 | Ag2Ga2Al2Cr2O2Br16 | 29.314 | 14 | −76451.44180 | 2.2409 4.0736 | −0.001 | 0.0013 |
| Our DFT code | r2scan+rvv10 (spin) | 500 | Ag2Ga2Al2Cr2O2Br16 | 29.314 | 31 | −76451.44184 | 2.2409 4.0844 |  |  |
| Our DFT code | r2scan+rvv10 (spin) | 500 | Ag2Ga2Al2Cr2O2Br16 | 29.314 | 7 | −76451.44096 | 2.2410 4.0882 | 0.000 | 0.0012 |
| Our DFT code | r2scan+rvv10 (spin) | 500 | Ag6Al6Ga6Cr6O6Br48 | 29.314 | 6 | −229354.31222 | 2.2394 4.0704 | −0.003 | 0.0118 |
| Our DFT code | r2scan+rvv10 (spin) | 500 | Ag6Ga6Al6Cr6O6Br48 | 29.314 | 3 | −229354.32275 | 2.2405 4.0873 | 0.002 | 0.0151 |
| Our DFT code | r2scan+rvv10 (spin) | 500 | Ag6Ga6Al6Cr6O6Br48 | 29.314 | 6 | −229354.32527 | 2.2404 4.0728 | 0.001 | 0.0149 |
